# A search for the voltage window for F2-1: K2Na5Li19Cu4Ag2Cl32

Its self-consistent runs, the preliminary ones and those for corrections included. Energies and band edges depend on the cutoff and k-points, and different programs and functionals share no zero
| Program | Functional | Cutoff (eV) | Cell | Å³/atom | k-points | Energy (eV) | Pressure (GPa) | Largest force (eV/Å) |
| --- | --- | --- | --- | --- | --- | --- | --- | --- |
| VASP | r2scan+rvv10 (spin) | 500 | Ag1Cl1 | 21.444 | 10 | −25.80402 |  | 0.0000 |
| VASP | r2scan+rvv10 | 600 | Ag1Cl1 | 20.829 | 8 | −25.82017 | 0.023 | 0.0000 |
| VASP | r2scan+rvv10 | 600 | Ag1Cl1 | 20.829 | 29 | −25.83056 | 0.046 | 0.0000 |
| VASP | r2scan+rvv10 (spin) | 500 | Cl4Cu3 | 20.841 | 8 | −59.62369 |  | 0.0148 |
| VASP | r2scan+rvv10 | 600 | Cl4Cu3 | 20.216 | 12 | −59.58396 | 0.021 | 0.0034 |
| VASP | r2scan+rvv10 (spin) | 500 | Cl4Cu3 | 20.216 | 18 | −59.60940 |  | 0.0207 |
| VASP | r2scan+rvv10 | 500 | Cl4Cu3 | 20.216 | 18 | −59.59872 |  | 0.0183 |
| VASP | r2scan+rvv10 (spin) | 500 | Cl4Cu3 | 20.216 | 18 | −59.60940 |  | 0.0211 |
| VASP | r2scan+rvv10 (spin) | 500 | Cl4Cu3 | 20.216 | 21 | −59.60941 |  | 0.0204 |
| VASP | r2scan+rvv10 (spin) | 600 | Cl4Cu3 | 20.216 | 48 | −59.61349 | 0.201 | 0.0224 |
| VASP | r2scan+rvv10 (spin) | 500 | Li1Cl1 | 16.998 | 10 | −14.03082 |  | 0.0000 |
| VASP | r2scan+rvv10 | 600 | Li1Cl1 | 16.451 | 10 | −14.03993 | −0.006 | 0.0000 |
| VASP | r2scan+rvv10 | 600 | Li1Cl1 | 16.451 | 35 | −14.04104 | 0.012 | 0.0000 |
| VASP | r2scan+rvv10 (spin) | 500 | Na1Cl1 | 21.943 | 10 | −13.30872 |  | 0.0000 |
| VASP | r2scan+rvv10 | 600 | Na1Cl1 | 21.407 | 8 | −13.31157 | 0.001 | 0.0000 |
| VASP | r2scan+rvv10 | 600 | Na1Cl1 | 21.407 | 22 | −13.31332 | 0.087 | 0.0000 |
| VASP | r2scan+rvv10 (spin) | 500 | K4Cu4Cl10 | 24.650 | 6 | −157.99734 |  | 0.1032 |
| VASP | r2scan+rvv10 (spin) | 600 | K4Cu4Cl10 | 24.301 | 9 | −158.03093 | −0.010 | 0.0080 |
| VASP | r2scan+rvv10 | 500 | K4Cu4Cl10 | 24.301 | 13 | −157.82145 |  | 0.0720 |
| VASP | r2scan+rvv10 (spin) | 500 | K4Cu4Cl10 | 24.301 | 13 | −158.04091 |  | 0.0328 |
| VASP | r2scan+rvv10 (spin) | 500 | K4Cu4Cl10 | 24.301 | 18 | −157.96688 |  | 0.1126 |
| VASP | r2scan+rvv10 (spin) | 500 | K4Cu4Cl10 | 24.301 | 13 | −158.04092 |  | 0.0327 |
| VASP | r2scan+rvv10 (spin) | 600 | K4Cu4Cl10 | 24.301 | 32 | −158.05545 | −0.002 | 0.0228 |
| VASP | r2scan+rvv10 (spin) | 500 | K8Cu4Cl12 | 25.786 | 8 | −217.74290 |  | 0.0494 |
| VASP | r2scan+rvv10 | 600 | K8Cu4Cl12 | 24.900 | 4 | −217.84423 | 0.028 | 0.0092 |
| VASP | r2scan+rvv10 | 600 | K8Cu4Cl12 | 24.900 | 15 | −217.84632 | 0.009 | 0.0081 |
| VASP | r2scan+rvv10 (spin) | 500 | Na3Ag1Cl4 | 21.967 | 8 | −65.69444 |  | 0.0060 |
| VASP | r2scan+rvv10 | 600 | Na3Ag1Cl4 | 21.201 | 5 | −65.72911 | 0.034 | 0.0009 |
| VASP | r2scan+rvv10 | 600 | Na3Ag1Cl4 | 21.201 | 20 | −65.74154 | 0.104 | 0.0002 |
| VASP | r2scan+rvv10 (spin) | 500 | Cu1Cl2 | 23.128 | 25 | −24.36504 |  | 0.0871 |
| VASP | r2scan+rvv10 (spin) | 600 | Cu1Cl2 | 21.178 | 25 | −24.38651 | 0.010 | 0.0034 |
| VASP | r2scan+rvv10 (spin) | 600 | Cu1Cl2 | 21.162 | 25 | −24.38641 | 0.023 | 0.0008 |
| VASP | r2scan+rvv10 (spin) | 600 | Cu1Cl2 | 21.162 | 138 | −24.38665 | 0.091 | 0.0021 |
| VASP | r2scan+rvv10 | 500 | Cu1Cl2 | 21.162 | 41 | −24.13643 |  | 0.0247 |
| VASP | r2scan+rvv10 (spin) | 500 | Cu1Cl2 | 21.162 | 41 | −24.38846 |  | 0.0016 |
| VASP | r2scan+rvv10 (spin) | 500 | Cu2Cl4 | 21.162 | 34 | −48.74661 |  | 0.0020 |
| VASP | r2scan+rvv10 (spin) | 500 | Cu2Cl4 | 21.162 | 25 | −48.77505 |  | 0.0049 |
| VASP | r2scan+rvv10 (spin) | 500 | Cu2Cl4 | 21.162 | 32 | −48.78576 |  | 0.0073 |
| VASP | r2scan+rvv10 (spin) | 500 | Cu1Cl2 | 21.162 | 60 | −24.38833 |  | 0.0021 |
| VASP | r2scan+rvv10 (spin) | 500 | Cu2Cl4 | 21.162 | 37 | −48.75330 |  | 0.0092 |
| VASP | r2scan+rvv10 (spin) | 500 | Cu1Cl2 | 21.162 | 46 | −24.38849 |  | 0.0016 |
| VASP | r2scan+rvv10 (spin) | 600 | Cu2Cl4 | 21.162 | 58 | −48.78256 | 0.056 | 0.0099 |
| VASP | r2scan+rvv10 (spin) | 500 | K4Cu4Cl12 | 24.316 | 7 | −171.76968 |  | 0.3450 |
| VASP | r2scan+rvv10 (spin) | 600 | K4Cu4Cl12 | 23.138 | 7 | −171.91980 | −0.023 | 0.0040 |
| VASP | r2scan+rvv10 | 500 | K4Cu4Cl12 | 23.138 | 7 | −170.80355 |  | 0.4245 |
| VASP | r2scan+rvv10 (spin) | 500 | K4Cu4Cl12 | 23.138 | 7 | −171.91446 |  | 0.0080 |
| VASP | r2scan+rvv10 (spin) | 500 | K4Cu4Cl12 | 23.138 | 7 | −171.92660 |  | 0.0824 |
| VASP | r2scan+rvv10 (spin) | 500 | K4Cu4Cl12 | 23.138 | 7 | −171.91897 |  | 0.0111 |
| VASP | r2scan+rvv10 (spin) | 500 | K8Cu8Cl24 | 23.138 | 4 | −343.83677 |  | 0.0836 |
| VASP | r2scan+rvv10 (spin) | 500 | K4Cu4Cl12 | 23.138 | 7 | −171.91437 |  | 0.0075 |
| VASP | r2scan+rvv10 (spin) | 600 | K4Cu4Cl12 | 23.138 | 20 | −171.93197 | 0.032 | 0.0871 |
| VASP | r2scan+rvv10 (spin) | 500 | Cu4Li2Cl8 | 18.862 | 10 | −112.12367 |  | 0.1153 |
| VASP | r2scan+rvv10 (spin) | 600 | Cu4Li2Cl8 | 18.596 | 10 | −112.15432 | 0.018 | 0.0050 |
| VASP | r2scan+rvv10 (spin) | 600 | Cu4Li2Cl8 | 18.596 | 34 | −112.15460 | 0.037 | 0.0049 |
| VASP | r2scan+rvv10 | 500 | Cu4Li2Cl8 | 18.596 | 14 | −111.89604 |  | 0.1055 |
| VASP | r2scan+rvv10 (spin) | 500 | Cu4Li2Cl8 | 18.596 | 14 | −112.14172 |  | 0.0051 |
| VASP | r2scan+rvv10 (spin) | 500 | Cu4Li2Cl8 | 18.596 | 14 | −112.14172 |  | 0.0041 |
| VASP | r2scan+rvv10 (spin) | 500 | Cu4Li2Cl8 | 18.596 | 14 | −112.12826 |  | 0.0262 |
| VASP | r2scan+rvv10 (spin) | 500 | Cu8Li4Cl16 | 18.596 | 11 | −224.27353 |  | 0.0242 |
| VASP | r2scan+rvv10 (spin) | 500 | Cu4Li2Cl8 | 18.596 | 17 | −112.14204 |  | 0.0056 |
| VASP | r2scan+rvv10 (spin) | 600 | Cu4Li2Cl8 | 18.596 | 24 | −112.15414 | 0.043 | 0.0049 |
| VASP | r2scan+rvv10 (spin) | 500 | K1Cl1 | 31.008 | 8 | −18.44474 |  | 0.0000 |
| VASP | r2scan+rvv10 | 600 | K1Cl1 | 30.236 | 8 | −18.45050 | 0.006 | 0.0000 |
| VASP | r2scan+rvv10 | 600 | K1Cl1 | 30.236 | 20 | −18.45070 | 0.049 | 0.0000 |
| VASP | r2scan+rvv10 (spin) | 500 | K8Ag4Cl12 | 28.015 | 5 | −250.57043 |  | 0.0356 |
| VASP | r2scan+rvv10 | 600 | K8Ag4Cl12 | 26.895 | 4 | −250.77039 | −0.027 | 0.0090 |
| VASP | r2scan+rvv10 | 600 | K8Ag4Cl12 | 26.895 | 14 | −250.77279 | 0.023 | 0.0085 |
| VASP | r2scan+rvv10 (spin) | 500 | Na4Ag1Cl5 | 21.953 | 9 | −78.99298 |  | 0.0196 |
| VASP | r2scan+rvv10 | 600 | Na4Ag1Cl5 | 21.235 | 6 | −79.04038 | 0.027 | 0.0055 |
| VASP | r2scan+rvv10 | 600 | Na4Ag1Cl5 | 21.235 | 24 | −79.04190 | 0.128 | 0.0052 |
| VASP | r2scan+rvv10 (spin) | 500 | K6Cu6Cl16 | 24.598 | 4 | −243.80130 |  | 0.1666 |
| VASP | r2scan+rvv10 | 600 | K6Cu6Cl16 | 23.739 | 4 | −243.90705 | 0.054 | 0.0096 |
| VASP | r2scan+rvv10 | 600 | K6Cu6Cl16 | 23.739 | 24 | −243.88337 | 0.044 | 0.0241 |
| VASP | r2scan+rvv10 | 600 | K6Cu6Cl16 | 23.739 | 12 | −243.88260 | 0.037 | 0.0243 |
| VASP | r2scan+rvv10 (spin) | 500 | K1Cu6Cl12 | 22.796 | 6 | −157.74256 |  | 0.0464 |
| VASP | r2scan+rvv10 (spin) | 600 | K1Cu6Cl12 | 22.275 | 8 | −157.82359 | −0.039 | 0.0079 |
| VASP | r2scan+rvv10 | 500 | K1Cu6Cl12 | 22.275 | 11 | −156.58256 |  | 0.0691 |
| VASP | r2scan+rvv10 (spin) | 500 | K1Cu6Cl12 | 22.275 | 11 | −157.81555 |  | 0.0342 |
| VASP | r2scan+rvv10 (spin) | 500 | K1Cu6Cl12 | 22.275 | 11 | −157.73404 |  | 0.1331 |
| VASP | r2scan+rvv10 (spin) | 500 | K1Cu6Cl12 | 22.275 | 19 | −157.77538 |  | 0.0415 |
| VASP | r2scan+rvv10 (spin) | 500 | K2Cu12Cl24 | 22.275 | 6 | −315.37887 |  | 0.0938 |
| VASP | r2scan+rvv10 (spin) | 600 | K1Cu6Cl12 | 22.275 | 26 | −157.82730 | 0.031 | 0.0078 |
| VASP | r2scan+rvv10 (spin) | 500 | Cl8Cu2K4 | 25.291 | 7 | −122.53908 |  | 0.3736 |
| VASP | r2scan+rvv10 (spin) | 600 | Cl8Cu2K4 | 25.675 | 12 | −122.77716 | −0.066 | 0.0148 |
| VASP | r2scan+rvv10 (spin) | 600 | Cl8Cu2K4 | 25.675 | 28 | −122.77573 | −0.050 | 0.0160 |
| VASP | r2scan+rvv10 | 500 | Cl8Cu2K4 | 25.675 | 12 | −122.31811 |  | 0.1707 |
| VASP | r2scan+rvv10 (spin) | 500 | Cl8Cu2K4 | 25.675 | 12 | −122.76634 |  | 0.0205 |
| VASP | r2scan+rvv10 (spin) | 500 | Cl8Cu2K4 | 25.675 | 12 | −122.69918 |  | 0.1118 |
| VASP | r2scan+rvv10 (spin) | 500 | Cl16Cu4K8 | 25.675 | 8 | −245.53123 |  | 0.0222 |
| VASP | r2scan+rvv10 (spin) | 600 | Cl8Cu2K4 | 25.675 | 18 | −122.77792 | −0.057 | 0.0156 |
